# A pull to the peak of the stress for F1: Mn2Si3S9O

Its self-consistent runs, the preliminary ones and those for corrections included. Energies and band edges depend on the cutoff and k-points, and different programs and functionals share no zero. A gap that is reported also takes in k-points off these meshes
| Program | Functional | Cutoff (eV) | Cell | Å³/atom | k-points | Energy (eV) | Band edges on its mesh (eV) | Pressure (GPa) | Largest force (eV/Å) |
| --- | --- | --- | --- | --- | --- | --- | --- | --- | --- |
| Our DFT code | r2scan+rvv10 (spin) | 500 | Mn4Si6O2S18 | 22.733 | 10 | −36896.98328 | 4.1389 6.1167 | −0.224 | 0.1673 |
| Our DFT code | r2scan+rvv10 (spin) | 500 | Mn4Si6O2S18 | 22.631 | 10 | −36897.02486 | 4.1406 6.2059 | −0.000 | 0.0121 |
| Our DFT code | r2scan+rvv10 (spin) | 500 | Mn4Si6O2S18 | 22.631 | 31 | −36897.02499 | 4.1495 6.2049 | −0.000 | 0.0121 |
| Our DFT code | r2scan+rvv10 (spin) | 500 | Mn4Si6O2S18 | 22.729 | 16 | −36897.01557 | 4.0892 6.1675 | −0.158 | 0.0009 |
| Our DFT code | r2scan+rvv10 (spin) | 500 | Mn4Si6O2S18 | 22.957 | 16 | −36897.00894 | 3.9737 6.0816 | −0.347 | 0.0009 |
| Our DFT code | r2scan+rvv10 (spin) | 500 | Mn4Si6O2S18 | 22.957 | 16 | −36897.00557 | 3.9563 6.0671 | −0.419 | 0.0016 |
| Our DFT code | r2scan+rvv10 (spin) | 500 | Mn4Si6O2S18 | 22.728 | 16 | −36897.00897 | 4.0954 6.1817 | −0.204 | 0.0010 |
| Our DFT code | r2scan+rvv10 (spin) | 500 | Mn4Si6O2S18 | 22.728 | 16 | −36897.00840 | 4.1202 6.1543 | −0.163 | 0.0024 |
| Our DFT code | r2scan+rvv10 (spin) | 500 | Mn4Si6O2S18 | 22.728 | 16 | −36897.00900 | 4.0914 6.1623 | −0.130 | 0.0012 |
| Our DFT code | r2scan+rvv10 (spin) | 500 | Mn4Si6O2S18 | 22.721 | 16 | −36897.01579 | 4.0945 6.1728 | −0.162 | 0.0006 |
| Our DFT code | r2scan+rvv10 (spin) | 500 | Mn4Si6O2S18 | 22.976 | 16 | −36896.85313 | 3.9562 6.0832 | −0.706 | 0.0019 |
| Our DFT code | r2scan+rvv10 (spin) | 500 | Mn4Si6O2S18 | 23.004 | 16 | −36896.85338 | 3.9380 6.0738 | −0.713 | 0.0012 |
| Our DFT code | r2scan+rvv10 (spin) | 500 | Mn4Si6O2S18 | 23.351 | 16 | −36896.31020 | 3.7479 5.9566 | −1.514 | 0.0019 |
| Our DFT code | r2scan+rvv10 (spin) | 500 | Mn4Si6O2S18 | 23.352 | 16 | −36896.31038 | 3.7433 5.9566 | −1.506 | 0.0013 |
| Our DFT code | r2scan+rvv10 (spin) | 500 | Mn4Si6O2S18 | 23.665 | 16 | −36895.39085 | 3.5687 5.8508 | −2.343 | 0.0050 |
| Our DFT code | r2scan+rvv10 (spin) | 500 | Mn4Si6O2S18 | 23.944 | 16 | −36894.11339 | 3.3951 5.6440 | −3.172 | 0.0104 |
| Our DFT code | r2scan+rvv10 (spin) | 500 | Mn4Si6O2S18 | 23.821 | 16 | −36894.14322 | 3.4134 5.6313 | −3.354 | 0.0094 |
| Our DFT code | r2scan+rvv10 (spin) | 500 | Mn4Si6O2S18 | 23.127 | 16 | −36894.20562 | 3.8698 5.9057 | −2.909 | 0.0116 |
| Our DFT code | r2scan+rvv10 (spin) | 500 | Mn4Si6O2S18 | 22.959 | 16 | −36894.23069 | 3.9305 6.0127 | −2.820 | 0.0068 |
| Our DFT code | r2scan+rvv10 (spin) | 500 | Mn4Si6O2S18 | 23.170 | 16 | −36894.23303 | 3.8151 5.9034 | −2.959 | 0.0116 |
| Our DFT code | r2scan+rvv10 (spin) | 500 | Mn4Si6O2S18 | 23.121 | 16 | −36894.23491 | 3.8498 5.9263 | −2.940 | 0.0073 |
| Our DFT code | r2scan+rvv10 (spin) | 500 | Mn4Si6O2S18 | 22.464 | 16 | −36892.58611 | 4.2778 5.8459 | −2.829 | 0.0068 |
| Our DFT code | r2scan+rvv10 (spin) | 500 | Mn4Si6O2S18 | 23.381 | 16 | −36892.76637 | 3.7713 5.4673 | −3.566 | 0.0057 |
| Our DFT code | r2scan+rvv10 (spin) | 500 | Mn4Si6O2S18 | 23.516 | 16 | −36892.77467 | 3.6954 5.4129 | −3.647 | 0.0086 |
| Our DFT code | r2scan+rvv10 (spin) | 500 | Mn4Si6O2S18 | 23.504 | 16 | −36892.77291 | 3.6972 5.4148 | −3.646 | 0.0065 |
| Our DFT code | r2scan+rvv10 (spin) | 500 | Mn4Si6O2S18 | 23.863 | 16 | −36891.92499 | 3.8900 5.5968 | −0.329 | 0.0071 |
| Our DFT code | r2scan+rvv10 (spin) | 500 | Mn4Si6O2S18 | 23.979 | 16 | −36892.22731 | 3.8450 5.5273 | −0.361 | 0.0131 |
| Our DFT code | r2scan+rvv10 (spin) | 500 | Mn4Si6O2S18 | 24.064 | 16 | −36892.44181 | 3.8291 5.4438 | −0.333 | 0.0065 |
| Our DFT code | r2scan+rvv10 (spin) | 500 | Mn4Si6O2S18 | 24.141 | 16 | −36892.55411 | 3.8168 5.4071 | −0.291 | 0.0105 |
| Our DFT code | r2scan+rvv10 (spin) | 500 | Mn4Si6O2S18 | 24.219 | 16 | −36892.63091 | 3.7944 5.4446 | −0.298 | 0.0129 |
| Our DFT code | r2scan+rvv10 (spin) | 500 | Mn4Si6O2S18 | 24.234 | 16 | −36893.52279 | 3.7085 5.3571 | −1.383 | 0.7297 |
| Our DFT code | r2scan+rvv10 (spin) | 500 | Mn4Si6O2S18 | 24.234 | 16 | −36893.90752 | 3.8142 5.3965 | −0.727 | 0.0086 |
| Our DFT code | r2scan+rvv10 (spin) | 500 | Mn4Si6O2S18 | 24.210 | 16 | −36894.03134 | 3.9540 5.3636 | −0.737 | 0.0112 |
| Our DFT code | r2scan+rvv10 (spin) | 500 | Mn4Si6O2S18 | 24.072 | 16 | −36894.25650 | 4.1061 5.4025 | −0.647 | 0.0106 |
| Our DFT code | r2scan+rvv10 (spin) | 500 | Mn4Si6O2S18 | 23.917 | 16 | −36894.51051 | 4.1345 5.4572 | −0.698 | 0.0120 |
| Our DFT code | r2scan+rvv10 (spin) | 500 | Mn4Si6O2S18 | 23.688 | 16 | −36894.78502 | 4.0636 5.5680 | −0.934 | 0.0104 |
| Our DFT code | r2scan+rvv10 (spin) | 500 | Mn4Si6O2S18 | 23.317 | 16 | −36896.21359 | 3.7993 5.7760 | −1.500 | 0.0077 |
| Our DFT code | r2scan+rvv10 (spin) | 500 | Mn4Si6O2S18 | 22.907 | 16 | −36896.45958 | 4.0040 5.9166 | −1.012 | 0.0033 |
| Our DFT code | r2scan+rvv10 (spin) | 500 | Mn4Si6O2S18 | 22.770 | 16 | −36896.59947 | 4.0831 6.0427 | −0.778 | 0.0105 |
| Our DFT code | r2scan+rvv10 (spin) | 500 | Mn4Si6O2S18 | 23.316 | 16 | −36893.53948 | 3.7791 5.6773 | −3.334 | 0.0085 |
| Our DFT code | r2scan+rvv10 (spin) | 500 | Mn4Si6O2S18 | 23.687 | 16 | −36891.94840 | 3.6106 5.1594 | −3.870 | 0.0098 |
| Our DFT code | r2scan+rvv10 (spin) | 500 | Mn4Si6O2S18 | 23.596 | 16 | −36892.36616 | 3.6634 5.2874 | −3.819 | 0.0092 |
| Our DFT code | r2scan+rvv10 (spin) | 500 | Mn4Si6O2S18 | 23.776 | 16 | −36892.02801 | 3.9119 5.6316 | −0.326 | 0.0059 |
| Our DFT code | r2scan+rvv10 (spin) | 500 | Mn4Si6O2S18 | 23.902 | 16 | −36892.31235 | 3.8695 5.5515 | −0.373 | 0.0075 |
| Our DFT code | r2scan+rvv10 (spin) | 500 | Mn4Si6O2S18 | 24.007 | 16 | −36892.51303 | 3.8514 5.4547 | −0.337 | 0.0056 |
| Our DFT code | r2scan+rvv10 (spin) | 500 | Mn4Si6O2S18 | 24.122 | 16 | −36892.60910 | 3.8249 5.4091 | −0.304 | 0.0095 |
| Our DFT code | r2scan+rvv10 (spin) | 500 | Mn4Si6O2S18 | 24.230 | 16 | −36892.67354 | 3.7925 5.4636 | −0.296 | 0.0114 |
| Our DFT code | r2scan+rvv10 (spin) | 500 | Mn4Si6O2S18 | 24.288 | 16 | −36892.72497 | 3.7790 5.5270 | −0.386 | 0.0086 |
| Our DFT code | r2scan+rvv10 (spin) | 500 | Mn4Si6O2S18 | 24.284 | 16 | −36892.78884 | 3.8055 5.5868 | −0.489 | 0.0099 |
| Our DFT code | r2scan+rvv10 (spin) | 500 | Mn4Si6O2S18 | 24.243 | 16 | −36892.88052 | 3.8622 5.6602 | −0.588 | 0.0083 |
| Our DFT code | r2scan+rvv10 (spin) | 500 | Mn4Si6O2S18 | 24.222 | 16 | −36892.95439 | 3.8889 5.6639 | −0.531 | 0.0099 |
| Our DFT code | r2scan+rvv10 (spin) | 500 | Mn4Si6O2S18 | 24.079 | 16 | −36892.96438 | 3.9488 5.7215 | −0.376 | 0.0088 |
| Our DFT code | r2scan+rvv10 (spin) | 500 | Mn4Si6O2S18 | 24.017 | 16 | −36892.96651 | 3.9752 5.7449 | −0.345 | 0.0107 |
| Our DFT code | r2scan+rvv10 (spin) | 500 | Mn4Si6O2S18 | 24.005 | 16 | −36892.96650 | 3.9788 5.7501 | −0.329 | 0.0087 |
| Our DFT code | r2scan+rvv10 (spin) | 500 | Mn4Si6O2S18 | 24.007 | 16 | −36892.96667 | 3.9783 5.7507 | −0.331 | 0.0108 |
